# Powder patterns and thermal motion: MgAlAt5, polymorph S4

DFT here is VASP in r²SCAN+rVV10.

The nominal charges in MgAlAt5 are Mg +2, Al +3 and At -1.

Conventional cell of polymorph S4 at 300 K, from DFT's static cell and PET-MAD's expansion by zero-point and thermal motion together
| Space group | a (Å) | b | c | α (°) | β | γ |
| --- | --- | --- | --- | --- | --- | --- |
| P1 | 7.476 | 8.849 | 18.754 | 83.2 | 79.1 | 89.9 |

Its highest X-ray peaks from 2θ = 3.1° to 70°, simulated for a wavelength of 1.5406 Å and lines 0.12° wide, each given by the reflection that adds the most at its top, and how far PET-MAD's own cell would shift that
| h k l | d (Å) | 2θ (°) | Peak's height (highest = 100) | Shift in 2θ (°) |
| --- | --- | --- | --- | --- |
| 0 0 5 | 3.656 | 24.32 | 87 | −0.29 |
| 1 2 3 | 3.510 | 25.35 | 100 | −0.16 |
| 2 0 −1 | 3.473 | 25.63 | 51 | −0.32 |
| 1 2 −2 | 3.238 | 27.53 | 88 | −0.20 |
| 2 0 4 | 3.171 | 28.12 | 42 | −0.41 |
| 3 −2 1 | 2.170 | 41.58 | 37 | −0.50 |

Mean square displacements in S4 at 300 K, in PET-MAD (Å²)
| Mg | Al | At |
| --- | --- | --- |
| 0.0338 | 0.0310 | 0.0343 |

Limits and warnings
Texture, absorption, anomalous scattering and diffuse scattering are left out.
In S4 52% of the rms force at 600 K isn't harmonic, so its values at that temperature and above are rough.
For Mg in S4 47% of the rms force isn't harmonic at 300 K, so that element's motion is rough from there.
No separate long-range electric term is added to the phonons, so the splitting of longitudinal from transverse optical modes is missing at Γ and rough near it.
No neutron scattering length is tabulated for At in pymatgen, so there is no neutron pattern.

Potential
The potential here is PET-MAD (pet-mad-s v1.6.0), an open one that learned r²SCAN and covers these elements. It has no spin–orbit coupling, and no bar covers that. At is given a mass of 209.99, and the heat and damage of radioactive decay are left out.
